# A search for the first reaction for S1: MnSnN6O18

Its self-consistent runs, the preliminary ones and those for corrections included. Energies and band edges depend on the cutoff and k-points, and different programs and functionals share no zero
| Program | Functional | Cutoff (eV) | Cell | Å³/atom | k-points | Energy (eV) | Pressure (GPa) | Largest force (eV/Å) |
| --- | --- | --- | --- | --- | --- | --- | --- | --- |
| VASP | r2scan+rvv10 (spin) | 500 | O8 | 12.975 | 12 | −45.84282 |  | 0.6843 |
| VASP | r2scan+rvv10 (spin) | 600 | O8 | 16.454 | 12 | −46.56325 | 0.070 | 0.0352 |
| VASP | r2scan+rvv10 (spin) | 600 | O8 | 16.393 | 9 | −46.56359 | 0.007 | 0.0042 |
| VASP | r2scan+rvv10 | 500 | O8 | 16.393 | 9 | −40.87265 |  | 0.2181 |
| VASP | r2scan+rvv10 (spin) | 500 | O8 | 16.393 | 9 | −46.54343 |  | 0.1065 |
| VASP | r2scan+rvv10 (spin) | 500 | O8 | 16.393 | 9 | −46.54144 |  | 0.0978 |
| VASP | r2scan+rvv10 (spin) | 500 | O16 | 16.393 | 9 | −93.06973 |  | 0.0946 |
| VASP | r2scan+rvv10 (spin) | 500 | O16 | 16.393 | 10 | −93.08538 |  | 0.0902 |
| VASP | r2scan+rvv10 (spin) | 600 | O8 | 16.393 | 26 | −46.56325 | −0.108 | 0.0045 |
| VASP | r2scan+rvv10 (spin) | 500 | O8 | 12.975 | 24 | −45.84319 |  | 0.6848 |
| VASP | r2scan+rvv10 (spin) | 500 | O8 | 12.975 | 24 | −46.15198 |  | 0.6853 |
| VASP | r2scan+rvv10 (spin) | 500 | O16 | 12.975 | 22 | −92.15458 |  | 0.7489 |
| VASP | r2scan+rvv10 (spin) | 500 | N6O12 | 13.943 | 4 | −126.93005 |  | 0.2889 |
| VASP | r2scan+rvv10 | 600 | N6O12 | 12.153 | 4 | −127.19616 | 0.095 | 0.0228 |
| VASP | r2scan+rvv10 | 600 | N6O12 | 12.153 | 11 | −127.19592 | −0.113 | 0.0236 |
| VASP | r2scan+rvv10 (spin) | 500 | Sn4Mn4O16 | 10.534 | 8 | −302.06199 |  | 0.0970 |
| VASP | r2scan+rvv10 (spin) | 600 | Sn4Mn4O16 | 10.446 | 8 | −302.14793 | 0.064 | 0.0059 |
| VASP | r2scan+rvv10 | 500 | Sn4Mn4O16 | 10.446 | 8 | −293.01881 |  | 0.5461 |
| VASP | r2scan+rvv10 (spin) | 500 | Sn4Mn4O16 | 10.446 | 8 | −302.07310 |  | 0.0176 |
| VASP | r2scan+rvv10 (spin) | 500 | Sn4Mn4O16 | 10.446 | 8 | −302.02545 |  | 0.0531 |
| VASP | r2scan+rvv10 (spin) | 500 | Sn4Mn4O16 | 10.446 | 8 | −302.06970 |  | 0.0252 |
| VASP | r2scan+rvv10 (spin) | 600 | Sn4Mn4O16 | 10.446 | 24 | −302.15066 | 0.057 | 0.0071 |
| VASP | r2scan+rvv10 (spin) | 500 | Mn2O4 | 9.216 | 24 | −67.52365 |  | 0.0808 |
| VASP | r2scan+rvv10 (spin) | 600 | Mn2O4 | 9.145 | 24 | −67.55967 | 0.190 | 0.0027 |
| VASP | r2scan+rvv10 (spin) | 600 | Mn2O4 | 9.145 | 84 | −67.56318 | 0.190 | 0.0009 |
| VASP | r2scan+rvv10 | 500 | Mn2O4 | 9.145 | 36 | −64.30268 |  | 0.3755 |
| VASP | r2scan+rvv10 (spin) | 500 | Mn2O4 | 9.145 | 36 | −67.52875 |  | 0.0042 |
| VASP | r2scan+rvv10 (spin) | 500 | Mn2O4 | 9.145 | 36 | −67.63208 |  | 0.0850 |
| VASP | r2scan+rvv10 (spin) | 500 | Mn4O8 | 9.145 | 20 | −135.22789 |  | 0.2880 |
| VASP | r2scan+rvv10 (spin) | 500 | Mn2O4 | 9.145 | 40 | −67.52808 |  | 0.0040 |
| VASP | r2scan+rvv10 (spin) | 500 | Mn4O8 | 9.145 | 30 | −135.19733 |  | 0.1274 |
| VASP | r2scan+rvv10 (spin) | 500 | Mn2O4 | 9.145 | 39 | −67.52843 |  | 0.0041 |
| VASP | r2scan+rvv10 (spin) | 500 | Mn4O8 | 9.145 | 26 | −135.25944 |  | 0.0904 |
| VASP | r2scan+rvv10 (spin) | 500 | Mn4O8 | 9.145 | 36 | −135.24292 |  | 0.0984 |
| VASP | r2scan+rvv10 (spin) | 500 | Mn2O4 | 9.145 | 46 | −67.52791 |  | 0.0040 |
| VASP | r2scan+rvv10 (spin) | 600 | Mn4O8 | 9.107 | 8 | −135.30203 | 0.198 | 0.0148 |
| VASP | r2scan+rvv10 (spin) | 600 | Mn2O4 | 9.145 | 84 | −67.66625 | −1.633 | 0.0807 |
| VASP | r2scan+rvv10 (spin) | 500 | Sn4N16O48 | 13.207 | 5 | −551.78454 |  | 0.3441 |
| VASP | r2scan+rvv10 | 600 | Sn4N16O48 | 12.518 | 3 | −552.18328 | −0.004 | 0.0174 |
| VASP | r2scan+rvv10 | 600 | Sn4N16O48 | 12.518 | 15 | −552.18338 | −0.157 | 0.0182 |
| VASP | r2scan+rvv10 | 600 | O1H2 | 650.000 | 1 | −15.06425 | −0.002 | 0.0013 |
| VASP | r2scan+rvv10 | 600 | O1H2 | 650.000 | 1 | −15.06427 | −0.002 | 0.0012 |
| VASP | r2scan+rvv10 (spin) | 500 | H24O12 | 7.553 | 6 | −189.25167 |  | 0.1471 |
| VASP | r2scan+rvv10 | 600 | H24O12 | 7.623 | 6 | −189.36404 | 0.038 | 0.0118 |
| VASP | r2scan+rvv10 | 600 | H24O12 | 7.623 | 16 | −189.36405 | −0.232 | 0.0119 |
| VASP | r2scan+rvv10 (spin) | 500 | H24O12 | 7.799 | 6 | −189.14530 |  | 0.1302 |
| VASP | r2scan+rvv10 | 600 | H24O12 | 7.701 | 6 | −189.29033 | 0.054 | 0.0072 |
| VASP | r2scan+rvv10 | 600 | H24O12 | 7.701 | 18 | −189.29000 | −0.189 | 0.0077 |
| VASP | r2scan+rvv10 (spin) | 500 | H8O4 | 6.227 | 12 | −63.04217 |  | 0.1829 |
| VASP | r2scan+rvv10 | 600 | H8O4 | 6.065 | 12 | −63.09342 | 0.128 | 0.0228 |
| VASP | r2scan+rvv10 | 600 | H8O4 | 6.065 | 40 | −63.09322 | −0.156 | 0.0229 |
| VASP | r2scan+rvv10 (spin) | 500 | H8N8O24 | 12.476 | 8 | −256.80675 |  | 0.2641 |
| VASP | r2scan+rvv10 | 600 | H8N8O24 | 10.095 | 5 | −257.59920 | −0.019 | 0.0058 |
| VASP | r2scan+rvv10 | 600 | H8N8O24 | 10.116 | 6 | −257.59870 | −0.031 | 0.0074 |
| VASP | r2scan+rvv10 | 600 | H8N8O24 | 10.116 | 20 | −257.59881 | −0.241 | 0.0078 |
| VASP | r2scan+rvv10 (spin) | 500 | Sn12O24 | 12.013 | 6 | −499.65001 |  | 0.0407 |
| VASP | r2scan+rvv10 | 600 | Sn12O24 | 11.934 | 6 | −499.66321 | 0.078 | 0.0116 |
| VASP | r2scan+rvv10 | 600 | Sn12O24 | 11.934 | 18 | −499.67825 | 0.028 | 0.0099 |
| VASP | r2scan+rvv10 (spin) | 500 | H12N4O16 | 9.464 | 10 | −192.55408 |  | 0.1969 |
| VASP | r2scan+rvv10 | 600 | H12N4O16 | 8.631 | 6 | −192.78775 | −0.025 | 0.0201 |
| VASP | r2scan+rvv10 | 600 | H12N4O16 | 8.653 | 8 | −192.78937 | −0.028 | 0.0035 |
| VASP | r2scan+rvv10 | 600 | H12N4O16 | 8.653 | 20 | −192.78939 | −0.240 | 0.0029 |
